# Searches of neighbouring compositions: BeCr2Pt2F12

DFT here is VASP in r²SCAN+rVV10. “The potential” is a learned interatomic potential.

Pt3F8, as DFT relaxed it:
P-1; a 5.401, b 5.525, c 6.218, α 65.1, β 65.2, γ 71.4
Pt 2i 0.739 0.033 0.572
Pt 1c 0.000 0.500 0.000
F 2i 0.297 0.085 0.675
F 2i 0.290 0.591 0.665
F 2i 0.260 0.847 0.183
F 2i 0.267 0.340 0.187
Pt has 4 or 5 F at 1.91–2.15 Å; Pt–Pt contacts of 2.53 Å.

The relaxation of Pt3F8 on the coarser k-mesh, printed by the script:
step   energy/eV  volume/Å³  force/(eV/Å)  pressure/GPa  cycles
   1  -189.92521    151.475        0.3927          2.11       7
   2  -189.92267    148.463        0.4078         2.845      15
   3  -189.95401    150.659        0.0427         0.017      12
   4  -189.95411    150.162        0.0431         0.071      12
   5   -189.9557    150.372        0.0079         0.121      14

VASP's OSZICAR for Pt3F8, on the final 5×5×5 k-mesh:
       N       E                     dE             d eps       ncg     rms          rms(c)
DAV:   1    -0.189968268078E+03   -0.18997E+03   -0.25964E+00 11530   0.153E+01    0.674E+00
DAV:   2    -0.189951358122E+03    0.16910E-01   -0.16528E-01 14092   0.456E+00    0.155E+00
DAV:   3    -0.189954783327E+03   -0.34252E-02   -0.18269E-02 13423   0.124E+00    0.883E-01
DAV:   4    -0.189955597310E+03   -0.81398E-03   -0.22092E-03 12084   0.332E-01    0.358E-01
DAV:   5    -0.189955901149E+03   -0.30384E-03   -0.63007E-04 14004   0.196E-01    0.178E-01
DAV:   6    -0.189955923488E+03   -0.22339E-04   -0.78951E-05 13068   0.103E-01    0.955E-02
DAV:   7    -0.189955925816E+03   -0.23278E-05   -0.50423E-06  6156   0.368E-02
   1 F= -.18995593E+03 E0= -.18995593E+03  d E =-.144942E-92

PtF2, as DFT relaxed it:
C2/m; a 5.782, b 9.866, c 5.863, α 90.0, β 105.6, γ 90.0
Pt 8j 0.792 0.162 0.366
F 8j 0.598 0.191 0.807
F 4i 0.154 0.000 0.853
F 4i 0.710 0.000 0.533
Pt has 4 F at 1.97–2.23 Å; Pt–Pt contacts of 2.48–2.49 Å.

The relaxation of PtF2 on the coarser k-mesh, printed by the script:
step   energy/eV  volume/Å³  force/(eV/Å)  pressure/GPa  cycles
   1  -241.14931    160.554        0.3945          2.79       8
   2  -241.14828    163.781        0.3802         1.757      13
   3  -241.18871    161.207        0.0427         0.315      14
   4  -241.18979    161.053        0.0096         0.089      21

VASP's OSZICAR for PtF2, on the final 5×5×4 k-mesh:
       N       E                     dE             d eps       ncg     rms          rms(c)
DAV:   1    -0.241212696798E+03   -0.24121E+03   -0.28519E+00  7018   0.142E+01    0.817E+00
DAV:   2    -0.241184604171E+03    0.28093E-01   -0.18549E-01  8384   0.611E+00    0.200E+00
DAV:   3    -0.241188656222E+03   -0.40521E-02   -0.27221E-02  7920   0.149E+00    0.101E+00
DAV:   4    -0.241189300982E+03   -0.64476E-03   -0.20559E-03  8064   0.405E-01    0.420E-01
DAV:   5    -0.241189699912E+03   -0.39893E-03   -0.73137E-04  7624   0.225E-01    0.173E-01
DAV:   6    -0.241189747687E+03   -0.47775E-04   -0.14056E-04  8352   0.135E-01    0.108E-01
DAV:   7    -0.241189751666E+03   -0.39789E-05   -0.25209E-06  3792   0.242E-02    0.442E-02
DAV:   8    -0.241189753444E+03   -0.17784E-05   -0.41473E-06  3568   0.185E-02
   1 F= -.24118975E+03 E0= -.24118975E+03  d E =-.547600E-22

Pt2F5, as DFT relaxed it:
P-1; a 6.396, b 6.611, c 8.976, α 95.0, β 94.7, γ 94.5
Pt 2i 0.256 0.275 0.003
Pt 2i 0.074 0.510 0.338
Pt 2i 0.547 0.126 0.670
Pt 2i 0.126 0.768 0.152
F 2i 0.626 0.715 0.195
F 2i 0.018 0.050 0.728
F 2i 0.222 0.976 0.993
F 2i 0.203 0.593 0.729
F 2i 0.697 0.980 0.520
F 2i 0.374 0.612 0.420
F 2i 0.967 0.696 0.487
F 2i 0.837 0.716 0.795
F 2i 0.712 0.421 0.982
F 2i 0.481 0.883 0.761
Pt has 3 to 5 F at 1.88–2.24 Å; Pt–Pt contacts of 2.51–2.54 Å.

The relaxation of Pt2F5 on the coarser k-mesh, printed by the script:
step   energy/eV  volume/Å³  force/(eV/Å)  pressure/GPa  cycles
   1  -500.21211     375.21        0.4366         2.433       8
   2  -500.19074    382.755        0.4361         1.239      15
   3  -500.29168    375.734        0.0765         0.053      15
   4  -500.29536    375.401        0.0293         0.084      29

VASP's OSZICAR for Pt2F5, on the final 4×4×3 k-mesh:
       N       E                     dE             d eps       ncg     rms          rms(c)
DAV:   1    -0.500353549439E+03   -0.50035E+03   -0.63047E+00 12563   0.158E+01    0.115E+01
DAV:   2    -0.500289143514E+03    0.64406E-01   -0.51554E-01 14024   0.782E+00    0.350E+00
DAV:   3    -0.500293276333E+03   -0.41328E-02   -0.91164E-02 13128   0.234E+00    0.151E+00
DAV:   4    -0.500289890206E+03    0.33861E-02   -0.18277E-02 13248   0.111E+00    0.755E-01
DAV:   5    -0.500291428871E+03   -0.15387E-02   -0.54452E-03 12944   0.399E-01    0.392E-01
DAV:   6    -0.500291734029E+03   -0.30516E-03   -0.86472E-04 14200   0.242E-01    0.259E-01
DAV:   7    -0.500291732761E+03    0.12679E-05   -0.15951E-04 13000   0.112E-01    0.108E-01
DAV:   8    -0.500291731531E+03    0.12299E-05   -0.19203E-05  6920   0.339E-02
   1 F= -.50029173E+03 E0= -.50029173E+03  d E =-.428292E-54

PtF3, as DFT relaxed it:
R-3c; a 4.965, b 4.965, c 14.586, α 90.0, β 90.0, γ 120.0
Pt 6b 0.000 0.000 0.500
F 18e 0.336 0.336 0.250
Pt has 6 F at 2.05 Å.

The relaxation of PtF3 on the coarser k-mesh, printed by the script:
step   energy/eV  volume/Å³  force/(eV/Å)  pressure/GPa  cycles
   1   -129.1513     117.96        0.2262        -0.573      21
   2  -129.20884     115.61        0.2182        -0.456      13
   3  -129.32059    110.403        0.1564        -0.571      14
   4  -129.38774    104.762        0.0247        -0.509      15
   5  -129.39628    103.692          0.02        -0.235      11
   6  -129.39649    103.809        0.0045         0.016      13

VASP's OSZICAR for PtF3, on the final 8×9×7 k-mesh:
       N       E                     dE             d eps       ncg     rms          rms(c)
DAV:   1     0.124829700242E+04    0.12483E+04   -0.50766E+04 54352   0.184E+03
DAV:   2    -0.436920643855E+02   -0.12920E+04   -0.11842E+04 67280   0.102E+03
DAV:   3    -0.175528091447E+03   -0.13184E+03   -0.12625E+03 85624   0.302E+02
DAV:   4    -0.179578814732E+03   -0.40507E+01   -0.39212E+01 82192   0.559E+01
DAV:   5    -0.179678552585E+03   -0.99738E-01   -0.99175E-01 69496   0.774E+00
DAV:   6    -0.179683917039E+03   -0.53645E-02   -0.53540E-02 80968   0.188E+00    0.673E+01
DAV:   7    -0.131430052528E+03    0.48254E+02   -0.13757E+01 61828   0.271E+01    0.472E+01
DAV:   8    -0.129379492707E+03    0.20506E+01   -0.14108E+01 79584   0.400E+01    0.340E+01
DAV:   9    -0.129798687493E+03   -0.41919E+00   -0.12851E+00 74848   0.856E+00    0.327E+01
DAV:  10    -0.129582900973E+03    0.21579E+00   -0.47649E-01 80336   0.947E+00    0.932E+00
DAV:  11    -0.129383220678E+03    0.19968E+00   -0.43174E-01 81308   0.974E+00    0.402E+00
DAV:  12    -0.129392845302E+03   -0.96246E-02   -0.79973E-02 61708   0.188E+00    0.108E+00
DAV:  13    -0.129393488938E+03   -0.64364E-03   -0.38542E-03 79848   0.537E-01    0.145E+00
DAV:  14    -0.129392856288E+03    0.63265E-03   -0.19978E-03 76304   0.421E-01    0.378E-01
DAV:  15    -0.129392981449E+03   -0.12516E-03   -0.37544E-04 84472   0.184E-01    0.215E-01
DAV:  16    -0.129393081256E+03   -0.99807E-04   -0.12018E-04 77480   0.159E-01    0.263E-01
DAV:  17    -0.129393072421E+03    0.88348E-05   -0.15370E-05 64128   0.443E-02    0.800E-02
DAV:  18    -0.129393073126E+03   -0.70497E-06   -0.37414E-06 42756   0.244E-02
   1 F= -.12939307E+03 E0= -.12939006E+03  d E =-.602813E-02  mag=     1.9999

PtF5, as DFT relaxed it:
P21/c; a 5.274, b 9.652, c 11.993, α 90.0, β 99.5, γ 90.0
Pt 4e 0.499 0.253 0.999
Pt 4e 0.808 0.001 0.203
F 4e 0.607 0.829 0.157
F 4e 0.996 0.159 0.249
F 4e 0.307 0.409 0.951
F 4e 0.598 0.331 0.143
F 4e 0.215 0.333 0.546
F 4e 0.703 0.082 0.047
F 4e 0.905 0.420 0.345
F 4e 0.097 0.078 0.654
F 4e 0.513 0.077 0.246
F 4e 0.792 0.326 0.952
Pt has 6 F at 1.85–2.03 Å.

The relaxation of PtF5 on the coarser k-mesh, printed by the script:
step   energy/eV  volume/Å³  force/(eV/Å)  pressure/GPa  cycles
   1  -584.13528    637.999        0.2637        -1.259      28
   2  -584.22384    625.322        0.2641        -0.981      19
   3  -584.31449    610.567        0.1989         -0.57      19
   4  -584.36798    595.701        0.0561         -0.02      17
   5  -584.37392    598.973        0.0221         0.076      15
   6  -584.37663    602.191        0.0104        -0.034      14

VASP's OSZICAR for PtF5, on the final 7×4×3 k-mesh:
       N       E                     dE             d eps       ncg     rms          rms(c)
DAV:   1     0.757886116997E+04    0.75789E+04   -0.27168E+05 37560   0.195E+03
DAV:   2     0.910313171390E+02   -0.74878E+04   -0.69158E+04 44216   0.118E+03
DAV:   3    -0.860753970253E+03   -0.95179E+03   -0.92769E+03 56344   0.384E+02
DAV:   4    -0.893288604080E+03   -0.32535E+02   -0.31521E+02 54616   0.840E+01
DAV:   5    -0.894267978567E+03   -0.97937E+00   -0.97029E+00 54240   0.121E+01
DAV:   6    -0.894306560884E+03   -0.38582E-01   -0.38429E-01 52912   0.227E+00    0.186E+02
DAV:   7    -0.602717762979E+03    0.29159E+03   -0.89611E+01 49464   0.347E+01    0.124E+02
DAV:   8    -0.591078402540E+03    0.11639E+02   -0.11311E+02 54968   0.533E+01    0.111E+02
DAV:   9    -0.594678192971E+03   -0.35998E+01   -0.21896E+01 50736   0.173E+01    0.124E+02
DAV:  10    -0.586609595570E+03    0.80686E+01   -0.65874E+00 53936   0.180E+01    0.884E+01
DAV:  11    -0.584581537694E+03    0.20281E+01   -0.68021E+00 51128   0.122E+01    0.458E+01
DAV:  12    -0.584561577696E+03    0.19960E-01   -0.98399E-01 53512   0.580E+00    0.294E+01
DAV:  13    -0.584429526542E+03    0.13205E+00   -0.41141E-01 53648   0.446E+00    0.183E+01
DAV:  14    -0.584423354035E+03    0.61725E-02   -0.16943E-01 50872   0.196E+00    0.125E+01
DAV:  15    -0.584458949553E+03   -0.35596E-01   -0.50503E-02 54016   0.138E+00    0.110E+01
DAV:  16    -0.584446723440E+03    0.12226E-01   -0.25413E-02 52848   0.938E-01    0.913E+00
DAV:  17    -0.584441062242E+03    0.56612E-02   -0.57303E-02 52976   0.138E+00    0.526E+00
DAV:  18    -0.584434064267E+03    0.69980E-02   -0.31518E-02 54680   0.100E+00    0.292E+00
DAV:  19    -0.584436471791E+03   -0.24075E-02   -0.72186E-03 51120   0.447E-01    0.233E+00
DAV:  20    -0.584435798582E+03    0.67321E-03   -0.61243E-03 53560   0.470E-01    0.819E-01
DAV:  21    -0.584436127020E+03   -0.32844E-03   -0.16347E-03 50920   0.298E-01    0.574E-01
DAV:  22    -0.584436019843E+03    0.10718E-03   -0.96879E-04 51280   0.183E-01    0.488E-01
DAV:  23    -0.584436039421E+03   -0.19578E-04   -0.28832E-04 51608   0.986E-02    0.422E-01
DAV:  24    -0.584436006458E+03    0.32962E-04   -0.19720E-04 48904   0.884E-02    0.219E-01
DAV:  25    -0.584435997137E+03    0.93213E-05   -0.48647E-05 26072   0.538E-02
   1 F= -.58443600E+03 E0= -.58437337E+03  d E =-.125258E+00  mag=     7.9994

BeF2, as DFT relaxed it:
P3121; a 4.625, b 4.625, c 5.103, α 90.0, β 90.0, γ 120.0
Be 3a 0.458 0.000 0.333
F 6c 0.409 0.286 0.228
Be has 4 F at 1.54–1.55 Å.

The relaxation of BeF2 on the coarser k-mesh, printed by the script:
step  energy/eV  volume/Å³  force/(eV/Å)  pressure/GPa  cycles
   1   -61.4806     98.811        0.0491        -0.389       7
   2  -61.49306     96.847        0.0432        -0.147       9
   3  -61.49302     92.295        0.0742        -0.159      11
   4  -61.49995      94.54        0.0062        -0.032      17

VASP's OSZICAR for BeF2, on the final 6×6×5 k-mesh:
       N       E                     dE             d eps       ncg     rms          rms(c)
DAV:   1    -0.615183457587E+02   -0.61518E+02   -0.98513E-01  2880   0.972E+00    0.852E-01
DAV:   2    -0.615028941962E+02    0.15452E-01   -0.49252E-02  4256   0.221E+00    0.396E-01
DAV:   3    -0.615003196820E+02    0.25745E-02   -0.63431E-03  3920   0.576E-01    0.204E-01
DAV:   4    -0.615001477589E+02    0.17192E-03   -0.15035E-03  4304   0.512E-01    0.573E-02
DAV:   5    -0.615000910010E+02    0.56758E-04   -0.20602E-04  4000   0.164E-01    0.136E-02
DAV:   6    -0.615000991180E+02   -0.81170E-05   -0.10938E-05  3440   0.280E-02    0.528E-03
DAV:   7    -0.615000988145E+02    0.30347E-06   -0.12371E-06  2368   0.142E-02
   1 F= -.61500099E+02 E0= -.61500099E+02  d E =-.765701E-25

The lowest states of the two searches for PtF2, in the potential:
group  atoms  Å³/atom  meV/atom
C2/m      12    13.38       0.0
P2/m      12    13.63      13.4
C2/m      12    20.27      23.7
P-1       24    13.33      33.5
P-1       12    13.33      33.5
C2/m      12    13.43      33.7
C2/m      12    13.42      33.7
P-1       24    13.40      33.8
P21/c      6    14.25      46.9
Pbcm      12    14.96      47.6
Cmce       6    14.80      49.7
Pbca      24    14.60      49.8

The lowest of them:
C2/m; a 5.726, b 9.771, c 5.948, α 90.0, β 105.2, γ 90.0
Pt 8j 0.792 0.162 0.366
F 8j 0.596 0.191 0.806
F 4i 0.155 0.000 0.848
F 4i 0.711 0.000 0.532
Pt has 4 F at 1.96–2.21 Å; Pt–Pt contacts of 2.48–2.49 Å.

The lowest states of the two searches for PtF, in the potential:
group  atoms  Å³/atom  meV/atom
R-3m       4    13.79       0.0
R-3m       4    13.79       0.0
R-3m      16    13.76       1.6
P63mc      8    13.74       3.0
P63mc      8    13.74       3.0
R-3m      16    13.72       4.8
R-3m       4    13.69       6.4
R-3m       4    13.69       6.4
C2/m       4    14.06      12.4
Cmcm       8    14.37      16.8
Cmcm       8    14.36      16.8
P21/c     16    13.67      20.3

The lowest of them:
R-3m; a 3.333, b 3.333, c 17.198, α 90.0, β 90.0, γ 120.0
Pt 6c 0.667 0.333 0.044
F 6c 0.000 0.000 0.109
Pt has 3 F at 2.22 Å; Pt–Pt contacts of 2.46 Å.

The lowest states of the two searches for Pt2F3, in the potential:
group  atoms  Å³/atom  meV/atom
C2/m      10    13.77       0.0
C2/m      10    13.77       0.0
P21/c     20    13.23      14.3
P21/c     20    13.23      14.3
P-1       10    13.47      15.8
P-1       10    13.47      15.8
C2/m      10    15.52      17.5
P21/c     20    13.31      22.6
P21/c     20    13.31      22.6
C2/c      20    13.24      25.5
P-1       10    12.74      27.9
P-1       20    12.84      28.1

The lowest of them:
C2/m; a 13.110, b 3.307, c 6.352, α 90.0, β 90.5, γ 90.0
Pt 4i 0.115 0.500 0.774
Pt 4i 0.089 0.000 0.059
F 4i 0.035 0.500 0.278
F 4i 0.129 0.000 0.568
F 4i 0.262 0.500 0.802
Pt has 3 or 4 F at 1.93–2.28 Å; Pt–Pt contacts of 2.44–2.48 Å.

The lowest states of the two searches for Pt2F5, in the potential:
group  atoms  Å³/atom  meV/atom
P-1       28    13.40       0.0
P-1       28    13.40       0.0
P21       28    12.33       0.2
P-1       14    13.20       0.6
P1        14    14.45       8.0
P21/c     28    15.10       9.7
P-1       14    14.34      10.2
P-1       14    14.35      10.2
P-1       14    14.42      13.5
P-1       14    14.42      13.5
P-1       28    14.44      14.0
P-1       28    14.56      15.7

The lowest of them:
P-1; a 6.432, b 6.610, c 8.930, α 95.1, β 94.3, γ 95.4
Pt 2i 0.256 0.277 0.002
Pt 2i 0.076 0.511 0.339
Pt 2i 0.546 0.126 0.668
Pt 2i 0.131 0.769 0.152
F 2i 0.626 0.720 0.197
F 2i 0.012 0.050 0.729
F 2i 0.221 0.980 0.994
F 2i 0.199 0.588 0.731
F 2i 0.695 0.980 0.519
F 2i 0.373 0.612 0.420
F 2i 0.970 0.694 0.488
F 2i 0.835 0.711 0.796
F 2i 0.711 0.420 0.981
F 2i 0.481 0.883 0.759
Pt has 3 to 5 F at 1.87–2.21 Å; Pt–Pt contacts of 2.51–2.53 Å.

The lowest states of the two searches for Pt3F8, in the potential:
group  atoms  Å³/atom  meV/atom
P-1       11    13.77       0.0
P21/m     22    13.67       6.0
P-1       22    13.46      11.7
P-1       22    13.45      11.7
P21/c     22    12.64      12.4
C2/c      22    13.59      13.3
P-1       11    13.26      20.7
P-1       11    13.24      20.7
P-1       11    13.36      20.9
P-1       11    13.35      20.9
P-1       11    13.77      21.4
P-1       11    13.77      21.4

The lowest of them:
P-1; a 5.380, b 5.544, c 6.239, α 64.9, β 65.8, γ 71.7
Pt 2i 0.739 0.034 0.570
Pt 1c 0.000 0.500 0.000
F 2i 0.302 0.086 0.670
F 2i 0.286 0.595 0.667
F 2i 0.255 0.844 0.191
F 2i 0.270 0.332 0.187
Pt has 4 or 5 F at 1.89–2.13 Å; Pt–Pt contacts of 2.53 Å.

The lowest states of the two searches for PtF4, in the potential:
group  atoms  Å³/atom  meV/atom
Fdd2      10    12.37       0.0
Fdd2      10    12.37       0.0
Pna21     20    12.37       2.1
P1        30    12.36       2.6
P1        20    12.36       3.8
Cc        30    12.26       3.9
C2        10    12.43       7.8
C2        10    12.43       7.8
P2/c      20    12.38      11.6
P2/c      20    12.38      11.6
P21       10    12.54      22.4
C2        20    12.43      22.8

The lowest of them:
Fdd2; a 9.179, b 9.541, c 5.650, α 90.0, β 90.0, γ 90.0
Pt 8a 0.250 0.250 0.587
F 16b 0.368 0.334 0.815
F 16b 0.128 0.163 0.327
Pt has 6 F at 1.86–2.03 Å.
